# A search under pressure: KRbAgSn3F9

DFT here is VASP in r²SCAN+rVV10.

P1 at 5 GPa, as DFT relaxed it:
P1; a 7.133, b 7.724, c 9.034, α 72.5, β 72.7, γ 88.1
K 0.759 0.461 0.548
K 0.978 0.834 0.613
Rb 0.381 0.636 0.809
Rb 0.399 0.659 0.346
Ag 0.880 0.129 0.962
Ag 0.528 0.246 0.148
Sn 0.031 0.850 0.143
Sn 0.148 0.303 0.226
Sn 0.191 0.242 0.689
Sn 0.607 0.064 0.426
Sn 0.558 0.051 0.904
Sn 0.779 0.532 0.020
F 0.051 0.371 0.006
F 0.690 0.069 0.631
F 0.869 0.368 0.296
F 0.789 0.534 0.788
F 0.190 0.619 0.127
F 0.980 0.055 0.337
F 0.189 0.518 0.645
F 0.020 0.714 0.374
F 0.106 0.322 0.466
F 0.313 0.984 0.562
F 0.459 0.308 0.509
F 0.639 0.791 0.510
F 0.339 0.960 0.848
F 0.420 0.289 0.805
F 0.334 0.954 0.132
F 0.997 0.729 0.905
F 0.772 0.681 0.199
F 0.615 0.774 0.943
K has 8 F at 2.47–2.91 Å; Rb has 7 or 10 F at 2.58–3.07 Å; Ag has 1 F at 2.45–2.74 Å; Sn has 4 or 5 F at 1.99–2.34 Å; Ag–Sn contacts of 2.63–2.70 Å.

VASP's OSZICAR for P1 at 5 GPa, and the stress from its OUTCAR, to which the script adds a correction for the finite basis (the Pulay stress):
       N       E                     dE             d eps       ncg     rms          rms(c)
DAV:   1    -0.356479505134E+03   -0.35648E+03   -0.92752E+00 12664   0.319E+01    0.586E+01
DAV:   2    -0.356441187390E+03    0.38318E-01   -0.13248E+00 13208   0.175E+01    0.388E+01
DAV:   3    -0.356465338687E+03   -0.24151E-01   -0.39208E-01 13392   0.654E+00    0.819E+00
DAV:   4    -0.356462457916E+03    0.28808E-02   -0.11103E-01 13480   0.529E+00    0.640E+00
DAV:   5    -0.356465381773E+03   -0.29239E-02   -0.35700E-02 13528   0.133E+00    0.595E+00
DAV:   6    -0.356465285608E+03    0.96165E-04   -0.12099E-02 13520   0.103E+00    0.116E+00
DAV:   7    -0.356465262242E+03    0.23366E-04   -0.50593E-03 13528   0.531E-01    0.574E-01
DAV:   8    -0.356465178039E+03    0.84204E-04   -0.27079E-03 13528   0.479E-01    0.119E+00
DAV:   9    -0.356465430736E+03   -0.25270E-03   -0.19082E-03 13528   0.270E-01    0.592E-02
DAV:  10    -0.356465536485E+03   -0.10575E-03   -0.10706E-03 13528   0.243E-01    0.151E-01
DAV:  11    -0.356465552107E+03   -0.15622E-04   -0.65741E-04 12928   0.152E-01    0.415E-02
DAV:  12    -0.356465616082E+03   -0.63975E-04   -0.40631E-04 10576   0.146E-01    0.993E-02
DAV:  13    -0.356465632157E+03   -0.16074E-04   -0.24473E-04  8848   0.953E-02    0.694E-02
DAV:  14    -0.356465646573E+03   -0.14417E-04   -0.15076E-04  8080   0.893E-02    0.789E-02
DAV:  15    -0.356465655808E+03   -0.92346E-05   -0.97355E-05  7912   0.594E-02    0.103E-01
DAV:  16    -0.356465662708E+03   -0.69000E-05   -0.54690E-05  6664   0.624E-02
   1 F= -.35646566E+03 E0= -.35646566E+03  d E =-.316731E-14
  in kB      46.82381    46.94073    46.83905     0.09117    -0.05575    -0.09093
  external pressure =       46.87 kB  Pullay stress =        0.00 kB

P2 at 5 GPa, as DFT relaxed it:
P1; a 7.093, b 7.723, c 9.084, α 72.5, β 72.6, γ 87.8
K 0.386 0.654 0.349
K 0.757 0.464 0.550
Rb 0.382 0.626 0.815
Rb 0.976 0.832 0.625
Ag 0.888 0.133 0.949
Ag 0.528 0.230 0.148
Sn 0.030 0.845 0.139
Sn 0.149 0.303 0.226
Sn 0.198 0.247 0.680
Sn 0.611 0.067 0.424
Sn 0.556 0.044 0.909
Sn 0.768 0.525 0.037
F 0.047 0.362 0.011
F 0.681 0.078 0.630
F 0.873 0.389 0.288
F 0.795 0.507 0.805
F 0.201 0.612 0.134
F 0.964 0.063 0.341
F 0.201 0.525 0.637
F 0.018 0.715 0.371
F 0.103 0.324 0.464
F 0.315 0.006 0.572
F 0.463 0.326 0.495
F 0.626 0.792 0.515
F 0.333 0.949 0.861
F 0.424 0.283 0.798
F 0.341 0.937 0.140
F 0.998 0.713 0.930
F 0.746 0.697 0.204
F 0.634 0.775 0.923
K has 6 or 8 F at 2.46–2.88 Å; Rb has 9 F at 2.64–3.02 Å; Ag has 1 F at 2.42–2.70 Å; Sn has 4 or 5 F at 1.98–2.40 Å; Ag–Sn contacts of 2.63–2.69 Å.

VASP's OSZICAR for P2 at 5 GPa, and the stress from its OUTCAR, to which the script adds a correction for the finite basis (the Pulay stress):
       N       E                     dE             d eps       ncg     rms          rms(c)
DAV:   1    -0.356379883423E+03   -0.35638E+03   -0.62467E+00 10504   0.272E+01    0.143E+01
DAV:   2    -0.356471699300E+03   -0.91816E-01   -0.11609E+00 13376   0.847E+00    0.154E+01
DAV:   3    -0.356578789314E+03   -0.10709E+00   -0.60585E-01 13528   0.897E+00    0.466E+01
DAV:   4    -0.356470796279E+03    0.10799E+00   -0.74683E-01 13528   0.118E+01    0.672E+00
DAV:   5    -0.356482750327E+03   -0.11954E-01   -0.14887E-01 13528   0.248E+00    0.239E+00
DAV:   6    -0.356483705150E+03   -0.95482E-03   -0.16377E-02 13528   0.116E+00    0.196E+00
DAV:   7    -0.356483602034E+03    0.10312E-03   -0.57748E-03 13528   0.689E-01    0.100E+00
DAV:   8    -0.356483719324E+03   -0.11729E-03   -0.34927E-03 13528   0.466E-01    0.681E-01
DAV:   9    -0.356483638309E+03    0.81014E-04   -0.20043E-03 13528   0.279E-01    0.691E-02
DAV:  10    -0.356483811538E+03   -0.17323E-03   -0.11877E-03 13480   0.227E-01    0.132E-01
DAV:  11    -0.356483819638E+03   -0.80995E-05   -0.74984E-04 11392   0.148E-01    0.895E-02
DAV:  12    -0.356483910474E+03   -0.90836E-04   -0.45126E-04  9760   0.133E-01    0.312E-02
DAV:  13    -0.356483953166E+03   -0.42692E-04   -0.28551E-04  9304   0.978E-02    0.219E-02
DAV:  14    -0.356483945360E+03    0.78061E-05   -0.17454E-04  8632   0.975E-02    0.242E-02
DAV:  15    -0.356483953831E+03   -0.84709E-05   -0.11123E-04  8344   0.671E-02    0.647E-02
DAV:  16    -0.356483959088E+03   -0.52572E-05   -0.63325E-05  7120   0.657E-02
   1 F= -.35648396E+03 E0= -.35648396E+03  d E =-.154359E-62
  in kB      46.25155    46.74428    46.57949    -0.03072     0.01890    -0.18188
  external pressure =       46.53 kB  Pullay stress =        0.00 kB

S1620 at 5 GPa, as DFT relaxed it:
P1; a 7.375, b 7.375, c 9.203, α 69.1, β 72.3, γ 87.2
K 0.801 0.325 0.702
K 0.629 0.720 0.385
Rb 0.579 0.728 0.921
Rb 0.418 0.143 0.601
Ag 0.041 0.041 0.224
Ag 0.183 0.414 0.081
Sn 0.783 0.334 0.206
Sn 0.195 0.523 0.323
Sn 0.006 0.940 0.986
Sn 0.441 0.122 0.104
Sn 0.227 0.538 0.764
Sn 0.993 0.916 0.543
F 0.928 0.953 0.779
F 0.754 0.353 0.427
F 0.478 0.114 0.879
F 0.524 0.459 0.258
F 0.102 0.242 0.499
F 0.964 0.641 0.435
F 0.518 0.527 0.685
F 0.237 0.825 0.872
F 0.276 0.513 0.525
F 0.856 0.649 0.081
F 0.692 0.981 0.054
F 0.564 0.093 0.303
F 0.091 0.228 0.813
F 0.668 0.349 0.001
F 0.362 0.807 0.231
F 0.277 0.820 0.585
F 0.947 0.632 0.724
F 0.701 0.905 0.602
K has 9 or 10 F at 2.50–2.97 Å; Rb has 10 F at 2.63–3.07 Å; Ag has 3 or 6 F at 2.86–3.47 Å; Sn has 5 F at 2.03–2.43 Å; Ag–Sn contacts of 2.63–2.66 Å; Ag–Ag contacts of 2.69 Å.

VASP's OSZICAR for S1620 at 5 GPa, and the stress from its OUTCAR, to which the script adds a correction for the finite basis (the Pulay stress):
       N       E                     dE             d eps       ncg     rms          rms(c)
DAV:   1    -0.356240390840E+03   -0.35624E+03   -0.74251E+00 16000   0.272E+01    0.435E+01
DAV:   2    -0.356299450865E+03   -0.59060E-01   -0.12047E+00 18352   0.117E+01    0.320E+01
DAV:   3    -0.356324020543E+03   -0.24570E-01   -0.33538E-01 18512   0.421E+00    0.229E+01
DAV:   4    -0.356316223690E+03    0.77969E-02   -0.12975E-01 18512   0.315E+00    0.841E+00
DAV:   5    -0.356317760315E+03   -0.15366E-02   -0.32549E-02 18512   0.130E+00    0.356E+00
DAV:   6    -0.356318022491E+03   -0.26218E-03   -0.10035E-02 18512   0.652E-01    0.254E+00
DAV:   7    -0.356317840033E+03    0.18246E-03   -0.50664E-03 18512   0.531E-01    0.133E-01
DAV:   8    -0.356318005751E+03   -0.16572E-03   -0.24397E-03 18512   0.338E-01    0.750E-02
DAV:   9    -0.356318283995E+03   -0.27824E-03   -0.15143E-03 18512   0.254E-01    0.639E-01
DAV:  10    -0.356318342731E+03   -0.58736E-04   -0.93920E-04 18512   0.185E-01    0.373E-01
DAV:  11    -0.356318378835E+03   -0.36104E-04   -0.58668E-04 17208   0.151E-01    0.176E-01
DAV:  12    -0.356318415327E+03   -0.36492E-04   -0.32050E-04 12848   0.119E-01    0.108E-01
DAV:  13    -0.356318453259E+03   -0.37932E-04   -0.19844E-04 11792   0.851E-02    0.363E-02
DAV:  14    -0.356318464779E+03   -0.11520E-04   -0.12238E-04 11024   0.789E-02    0.166E-02
DAV:  15    -0.356318476689E+03   -0.11909E-04   -0.84221E-05 10480   0.574E-02    0.428E-02
DAV:  16    -0.356318481169E+03   -0.44797E-05   -0.44615E-05  8552   0.579E-02
   1 F= -.35631848E+03 E0= -.35631848E+03  d E =-.746195E-13
  in kB      47.25638    47.34004    46.88992     0.15310    -0.31938     0.16616
  external pressure =       47.16 kB  Pullay stress =        0.00 kB

Sn at 5 GPa, as DFT relaxed it:
I41/amd (origin choice 1); a 5.672, b 5.672, c 3.151, α 90.0, β 90.0, γ 90.0
Sn 4a 0.000 0.000 0.000
Sn has 6 neighbours at 2.94–3.15 Å.

VASP's OSZICAR for Sn at 5 GPa, and the stress from its OUTCAR, to which the script adds a correction for the finite basis (the Pulay stress):
       N       E                     dE             d eps       ncg     rms          rms(c)
DAV:   1    -0.484085544539E+02   -0.48409E+02   -0.85121E-01 19584   0.183E+01    0.947E-01
DAV:   2    -0.484139772484E+02   -0.54228E-02   -0.26318E-02 19968   0.483E+00    0.737E-01
DAV:   3    -0.484188936794E+02   -0.49164E-02   -0.12954E-02 17208   0.317E+00    0.139E-01
DAV:   4    -0.484189481487E+02   -0.54469E-04   -0.92846E-04 17984   0.143E+00    0.537E-02
DAV:   5    -0.484188878103E+02    0.60338E-04   -0.32279E-04 17616   0.169E-01    0.250E-02
DAV:   6    -0.484188875292E+02    0.28104E-06   -0.33990E-05 13464   0.607E-02    0.586E-03
DAV:   7    -0.484188659710E+02    0.21558E-04   -0.42181E-06 13200   0.544E-02    0.152E-03
DAV:   8    -0.484188752751E+02   -0.93042E-05   -0.42590E-07  7888   0.267E-02    0.172E-03
DAV:   9    -0.484188737191E+02    0.15560E-05   -0.20190E-07  7480   0.162E-02    0.244E-04
DAV:  10    -0.484188739772E+02   -0.25811E-06   -0.16316E-07  7400   0.160E-02
   1 F= -.48418874E+02 E0= -.48416905E+02  d E =-.393771E-02
  in kB      52.97565    52.97565    34.65428     0.00000    -0.00000    -0.00000
  external pressure =       46.87 kB  Pullay stress =        0.00 kB

Ag3Sn at 5 GPa, as DFT relaxed it:
Pmmn (origin choice 1); a 4.647, b 6.011, c 5.066, α 90.0, β 90.0, γ 90.0
Ag 2b 0.000 0.500 0.175
Ag 4e 0.500 0.750 0.334
Sn 2a 0.500 0.500 0.830
Ag has 12 neighbours at 2.87–3.01 Å; Sn has 12 neighbours at 2.89–3.01 Å.

VASP's OSZICAR for Ag3Sn at 5 GPa, and the stress from its OUTCAR, to which the script adds a correction for the finite basis (the Pulay stress):
       N       E                     dE             d eps       ncg     rms          rms(c)
DAV:   1    -0.161079127102E+03   -0.16108E+03   -0.29854E+00 18688   0.198E+01    0.152E+00
DAV:   2    -0.161083585720E+03   -0.44586E-02   -0.29641E-01 21280   0.670E+00    0.107E+00
DAV:   3    -0.161083359953E+03    0.22577E-03   -0.28365E-02 18520   0.163E+00    0.366E-01
DAV:   4    -0.161083864456E+03   -0.50450E-03   -0.67407E-03 20672   0.106E+00    0.942E-02
DAV:   5    -0.161083875081E+03   -0.10625E-04   -0.49448E-04 19128   0.313E-01    0.424E-02
DAV:   6    -0.161083869111E+03    0.59702E-05   -0.17180E-04 19152   0.162E-01    0.148E-02
DAV:   7    -0.161083866789E+03    0.23223E-05   -0.18239E-05 12280   0.500E-02
   1 F= -.16108387E+03 E0= -.16107673E+03  d E =-.142794E-01
  in kB      57.48537    26.26921    42.22049     0.00000     0.00000     0.00000
  external pressure =       41.99 kB  Pullay stress =        0.00 kB

SnF2 at 5 GPa, as DFT relaxed it:
Pna21; a 5.130, b 4.777, c 7.004, α 90.0, β 90.0, γ 90.0
Sn 4a 0.263 0.017 0.500
F 4a 0.575 0.328 0.158
F 4a 0.616 0.835 0.342
Sn has 5 F at 2.15–2.57 Å.

VASP's OSZICAR for SnF2 at 5 GPa, and the stress from its OUTCAR, to which the script adds a correction for the finite basis (the Pulay stress):
       N       E                     dE             d eps       ncg     rms          rms(c)
DAV:   1    -0.148662394414E+03   -0.14866E+03   -0.25541E+00  7640   0.294E+01    0.126E+00
DAV:   2    -0.148696176964E+03   -0.33783E-01   -0.34272E-01  8200   0.719E+00    0.962E-01
DAV:   3    -0.148716373457E+03   -0.20196E-01   -0.96923E-02  8152   0.443E+00    0.509E-01
DAV:   4    -0.148716008596E+03    0.36486E-03   -0.14231E-02  8056   0.277E+00    0.365E-01
DAV:   5    -0.148716475609E+03   -0.46701E-03   -0.11845E-02  7560   0.758E-01    0.189E-01
DAV:   6    -0.148716460574E+03    0.15035E-04   -0.19692E-03  7752   0.865E-01    0.417E-02
DAV:   7    -0.148716262855E+03    0.19772E-03   -0.43828E-04  7152   0.227E-01    0.188E-02
DAV:   8    -0.148716072020E+03    0.19084E-03   -0.13928E-04  6264   0.970E-02    0.797E-03
DAV:   9    -0.148716044294E+03    0.27726E-04   -0.49647E-06  3528   0.432E-02    0.421E-03
DAV:  10    -0.148716065124E+03   -0.20830E-04   -0.23800E-06  3024   0.428E-02    0.169E-03
DAV:  11    -0.148716058478E+03    0.66467E-05   -0.19741E-06  3024   0.332E-02    0.321E-04
DAV:  12    -0.148716059647E+03   -0.11699E-05   -0.16333E-06  3024   0.339E-02
   1 F= -.14871606E+03 E0= -.14871606E+03  d E =-.349076E-23
  in kB      46.15307    46.35769    46.23722     0.00000     0.00000     0.00000
  external pressure =       46.25 kB  Pullay stress =        0.00 kB

K2SnF6 at 5 GPa, as DFT relaxed it:
P-3m1; a 5.638, b 5.638, c 4.359, α 90.0, β 90.0, γ 120.0
K 2d 0.667 0.333 0.282
Sn 1a 0.000 0.000 0.000
F 6i 0.662 0.831 0.242
K has 12 F at 2.62–2.82 Å; Sn has 6 F at 1.96 Å.

VASP's OSZICAR for K2SnF6 at 5 GPa, and the stress from its OUTCAR, to which the script adds a correction for the finite basis (the Pulay stress):
       N       E                     dE             d eps       ncg     rms          rms(c)
DAV:   1    -0.845673909173E+02   -0.84567E+02   -0.17879E+00  3632   0.231E+01    0.172E+00
DAV:   2    -0.845610946229E+02    0.62963E-02   -0.72601E-02  3920   0.232E+00    0.126E+00
DAV:   3    -0.845593221024E+02    0.17725E-02   -0.13087E-02  4592   0.241E+00    0.360E-01
DAV:   4    -0.845595163366E+02   -0.19423E-03   -0.13018E-03  4224   0.415E-01    0.212E-01
DAV:   5    -0.845595245296E+02   -0.81930E-05   -0.97256E-05  4016   0.143E-01    0.613E-02
DAV:   6    -0.845595186885E+02    0.58411E-05   -0.19372E-05  4352   0.616E-02    0.201E-02
DAV:   7    -0.845595202368E+02   -0.15483E-05   -0.39812E-07  2096   0.140E-02
   1 F= -.84559520E+02 E0= -.84559520E+02  d E =-.794293E-18
  in kB      47.54040    47.54040    47.33639     0.00000    -0.00000     0.00000
  external pressure =       47.47 kB  Pullay stress =        0.00 kB

Rb2SnF6 at 5 GPa, as DFT relaxed it:
P-3m1; a 5.801, b 5.801, c 4.513, α 90.0, β 90.0, γ 120.0
Rb 2d 0.333 0.667 0.785
Sn 1b 0.000 0.000 0.500
F 6i 0.836 0.672 0.737
Rb has 12 F at 2.75–2.91 Å; Sn has 6 F at 1.96 Å.

VASP's OSZICAR for Rb2SnF6 at 5 GPa, and the stress from its OUTCAR, to which the script adds a correction for the finite basis (the Pulay stress):
       N       E                     dE             d eps       ncg     rms          rms(c)
DAV:   1    -0.100083451952E+03   -0.10008E+03   -0.11565E+00  3664   0.160E+01    0.193E+01
DAV:   2    -0.100057914882E+03    0.25537E-01   -0.11189E-01  3872   0.683E+00    0.112E+01
DAV:   3    -0.100059343533E+03   -0.14287E-02   -0.51509E-02  4176   0.221E+00    0.608E+00
DAV:   4    -0.100057089170E+03    0.22544E-02   -0.11724E-02  4160   0.150E+00    0.106E+00
DAV:   5    -0.100057526428E+03   -0.43726E-03   -0.21212E-03  4224   0.349E-01    0.309E-01
DAV:   6    -0.100057461909E+03    0.64519E-04   -0.20040E-04  4128   0.203E-01    0.439E-01
DAV:   7    -0.100057458505E+03    0.34042E-05   -0.23642E-05  4016   0.235E-02    0.103E-01
DAV:   8    -0.100057459028E+03   -0.52367E-06   -0.98749E-06  3952   0.374E-02
   1 F= -.10005746E+03 E0= -.10005746E+03  d E =-.388102E-18
  in kB      47.15661    47.15661    47.15678    -0.00000     0.00000     0.00000
  external pressure =       47.16 kB  Pullay stress =        0.00 kB
